# A search for the first reaction for S36: Ca9Ge4Kr5O27

Its self-consistent runs, the preliminary ones and those for corrections included. Energies and band edges depend on the program, functional, cutoff and k-points. VASP's pressures are less well converged than its energies
| Program | Functional | Cutoff (eV) | Cell | Å³/atom | k-points | Energy (eV) | Pressure (GPa) | Largest force (eV/Å) |
| --- | --- | --- | --- | --- | --- | --- | --- | --- |
| VASP | r2scan+rvv10 (spin) | 500 | Kr1 | 54.180 | 10 | −12.25009 |  | 0.0000 |
| VASP | r2scan+rvv10 | 600 | Kr1 | 43.948 | 8 | −12.26889 | 0.001 | 0.0000 |
| VASP | r2scan+rvv10 | 600 | Kr1 | 44.009 | 8 | −12.26890 | 0.000 | 0.0000 |
| VASP | r2scan+rvv10 | 600 | Kr1 | 44.009 | 22 | −12.26941 | −0.014 | 0.0000 |
| VASP | r2scan+rvv10 (spin) | 500 | O8 | 12.975 | 12 | −45.84282 |  | 0.6843 |
| VASP | r2scan+rvv10 (spin) | 600 | O8 | 16.455 | 12 | −46.56322 | 0.073 | 0.0369 |
| VASP | r2scan+rvv10 (spin) | 600 | O8 | 16.382 | 9 | −46.56355 | 0.006 | 0.0039 |
| VASP | r2scan+rvv10 | 500 | O8 | 16.382 | 9 | −40.87446 |  | 0.2175 |
| VASP | r2scan+rvv10 (spin) | 500 | O8 | 16.382 | 9 | −46.54379 |  | 0.1064 |
| VASP | r2scan+rvv10 (spin) | 500 | O8 | 16.382 | 9 | −46.54180 |  | 0.0977 |
| VASP | r2scan+rvv10 (spin) | 500 | O16 | 16.382 | 9 | −93.07050 |  | 0.0945 |
| VASP | r2scan+rvv10 (spin) | 500 | O16 | 16.382 | 10 | −93.08611 |  | 0.0901 |
| VASP | r2scan+rvv10 (spin) | 600 | O8 | 16.382 | 26 | −46.56329 | −0.103 | 0.0045 |
| VASP | r2scan+rvv10 (spin) | 500 | O8 | 12.975 | 24 | −45.84319 |  | 0.6848 |
| VASP | r2scan+rvv10 (spin) | 500 | O8 | 12.975 | 24 | −46.15198 |  | 0.6853 |
| VASP | r2scan+rvv10 (spin) | 500 | O16 | 12.975 | 22 | −92.15458 |  | 0.7489 |
| VASP | r2scan+rvv10 (spin) | 500 | Ca2O4 | 12.325 | 21 | −59.79426 |  | 0.1237 |
| VASP | r2scan+rvv10 | 600 | Ca2O4 | 12.144 | 18 | −59.81788 | 0.023 | 0.0125 |
| VASP | r2scan+rvv10 | 600 | Ca2O4 | 12.144 | 95 | −59.81779 | 0.030 | 0.0126 |
| VASP | r2scan+rvv10 (spin) | 500 | Ca8Ge4O16 | 14.464 | 6 | −319.04652 |  | 0.2041 |
| VASP | r2scan+rvv10 | 600 | Ca8Ge4O16 | 14.283 | 5 | −319.14020 | 0.009 | 0.0185 |
| VASP | r2scan+rvv10 | 600 | Ca8Ge4O16 | 14.283 | 16 | −319.14242 | −0.001 | 0.0193 |
| VASP | r2scan+rvv10 (spin) | 500 | Ca16Ge16O48 | 12.122 | 3 | −885.85436 |  | 0.2712 |
| VASP | r2scan+rvv10 | 600 | Ca16Ge16O48 | 12.010 | 3 | −886.05666 | 0.023 | 0.0239 |
| VASP | r2scan+rvv10 | 600 | Ca16Ge16O48 | 12.010 | 6 | −886.06677 | −0.001 | 0.0235 |
| VASP | r2scan+rvv10 (spin) | 500 | Ca10Ge6O22 | 13.695 | 7 | −429.39062 |  | 0.2512 |
| VASP | r2scan+rvv10 | 600 | Ca10Ge6O22 | 13.502 | 6 | −429.50825 | 0.050 | 0.0040 |
| VASP | r2scan+rvv10 | 600 | Ca10Ge6O22 | 13.502 | 26 | −429.51034 | −0.166 | 0.0044 |
